# Phonons of S1 in DFT: LiAgH2O2

Calculated with VASP (r²SCAN+rVV10) and phonopy.

## The displacements

| Run | Atom | Displacement (Å) | Energy above the undisplaced cell (meV) | Restoring force over displacement (eV/Å²) | Electronic steps |
| --- | --- | --- | --- | --- | --- |
| 1 | H 1 | 0.0090 0.0101 0.0148 | 1.26 | 7.524 | 9 |
| 2 | H 1 | 0.0200 0.0003 0.0001 | 7.74 | 39.950 | 9 |
| 3 | H 1 | 0.0072 0.0129 −0.0135 | 0.17 | 2.436 | 9 |
| 4 | H 13 | 0.0090 0.0101 0.0148 | 4.27 | 22.007 | 9 |
| 5 | H 13 | 0.0200 0.0003 0.0001 | 0.86 | 5.093 | 9 |
| 6 | H 13 | 0.0072 0.0129 −0.0135 | 3.45 | 17.049 | 9 |
| 7 | Li 25 | 0.0090 0.0101 0.0148 | 0.58 | 4.376 | 9 |
| 8 | Li 25 | 0.0200 0.0003 0.0001 | 0.97 | 6.507 | 9 |
| 9 | Li 25 | 0.0072 0.0129 −0.0135 | 1.06 | 7.100 | 9 |
| 10 | O 37 | 0.0090 0.0101 0.0148 | 3.05 | 14.215 | 9 |
| 11 | O 37 | 0.0200 0.0003 0.0001 | 9.51 | 47.563 | 9 |
| 12 | O 37 | 0.0072 0.0129 −0.0135 | 1.64 | 7.869 | 9 |
| 13 | O 43 | 0.0090 0.0101 0.0148 | 5.94 | 30.580 | 9 |
| 14 | O 43 | 0.0200 0.0003 0.0001 | 1.97 | 10.750 | 9 |
| 15 | O 43 | 0.0072 0.0129 −0.0135 | 4.67 | 25.592 | 9 |
| 16 | Ag 61 | 0.0090 0.0101 0.0148 | 2.62 | 14.411 | 9 |
| 17 | Ag 61 | 0.0200 0.0003 0.0001 | 0.36 | 3.067 | 9 |
| 18 | Ag 61 | 0.0072 0.0129 −0.0135 | 1.73 | 9.442 | 9 |
| 19 | H 1 | −0.0090 −0.0101 −0.0148 | 1.32 | 6.981 | 9 |
| 20 | H 1 | −0.0200 −0.0003 −0.0001 | 8.98 | 45.398 | 9 |
| 21 | H 1 | −0.0072 −0.0129 0.0135 | 0.43 | 2.160 | 9 |
| 22 | H 13 | −0.0090 −0.0101 −0.0148 | 4.49 | 23.346 | 9 |
| 23 | H 13 | −0.0200 −0.0003 −0.0001 | 0.75 | 4.570 | 9 |
| 24 | H 13 | −0.0072 −0.0129 0.0135 | 3.16 | 17.587 | 9 |
| 25 | Li 25 | −0.0090 −0.0101 −0.0148 | 0.94 | 4.474 | 9 |
| 26 | Li 25 | −0.0200 −0.0003 −0.0001 | 1.27 | 7.245 | 9 |
| 27 | Li 25 | −0.0072 −0.0129 0.0135 | 1.10 | 5.713 | 9 |
| 28 | O 37 | −0.0090 −0.0101 −0.0148 | 2.48 | 15.082 | 9 |
| 29 | O 37 | −0.0200 −0.0003 −0.0001 | 8.08 | 42.086 | 9 |
| 30 | O 37 | −0.0072 −0.0129 0.0135 | 1.24 | 8.116 | 9 |
| 31 | O 43 | −0.0090 −0.0101 −0.0148 | 5.80 | 29.796 | 9 |
| 32 | O 43 | −0.0200 −0.0003 −0.0001 | 2.07 | 11.266 | 9 |
| 33 | O 43 | −0.0072 −0.0129 0.0135 | 5.14 | 25.163 | 9 |
| 34 | Ag 61 | −0.0090 −0.0101 −0.0148 | 2.79 | 14.269 | 9 |
| 35 | Ag 61 | −0.0200 −0.0003 −0.0001 | 0.55 | 3.058 | 9 |
| 36 | Ag 61 | −0.0072 −0.0129 0.0135 | 1.72 | 9.397 | 9 |

## The run that the report quotes

```
DAV:   3    -0.577509323259E+03    0.10317E-01   -0.15575E-01  7640   0.169E+00    0.106E+00
DAV:   4    -0.577506255330E+03    0.30679E-02   -0.34813E-02  7144   0.146E+00    0.426E-01
DAV:   5    -0.577505263741E+03    0.99159E-03   -0.49060E-03  6840   0.681E-01    0.879E-02
DAV:   6    -0.577505382143E+03   -0.11840E-03   -0.98289E-04  7104   0.144E-01    0.705E-02
DAV:   7    -0.577505428452E+03   -0.46309E-04   -0.77519E-05  7208   0.750E-02    0.136E-02
DAV:   8    -0.577505435756E+03   -0.73041E-05   -0.93605E-06  4776   0.132E-02    0.615E-03
DAV:   9    -0.577505435072E+03    0.68373E-06   -0.87934E-07  3112   0.100E-02
   1 F= -.57750544E+03 E0= -.57750544E+03  d E =-.622450E-41
```

```
  FREE ENERGIE OF THE ION-ELECTRON SYSTEM (eV)
  ---------------------------------------------------
  free  energy   TOTEN  =      -577.50543507 eV

  energy  without entropy=     -577.50543507  energy(sigma->0) =     -577.50543507
 POSITION                                       TOTAL-FORCE (eV/Angst)
 -----------------------------------------------------------------------------------
     13.04289      7.72204     -4.50076         0.007782     -0.001592     -0.003590
      6.79592      7.61847     -4.52001         0.910328     -0.272870      0.055880
      9.91941      7.67026     -4.51038         0.011036      0.002949     -0.004234
      8.60961      6.70192      2.23947         0.012890      0.000647     -0.003366
     11.73310      6.75370      2.24910         0.013324      0.000618     -0.003666
      5.48612      6.65013      2.22984         0.012703      0.000489     -0.003648
     10.29059      3.61513      4.52582        -0.013243      0.000740      0.005332
      4.04362      3.51156      4.50656        -0.013029     -0.001687      0.002392
      7.16710      3.56334      4.51619        -0.013156     -0.000775      0.003361
      5.35341      4.47990     -2.24329        -0.012803     -0.000885      0.004073
      8.47690      4.53169     -2.23366        -0.013186     -0.000368      0.003385
     11.60039      4.58347     -2.22404        -0.012967     -0.000705      0.003488
     10.18684      5.23967      2.14245         0.000914     -0.006471      0.006784
      3.93986      5.13610      2.12320        -0.000975     -0.007408      0.005971
      7.06335      5.18789      2.13283        -0.000773     -0.006986      0.006563
      5.24965      6.10445     -4.62666         0.008047     -0.013586      0.006688
      8.37314      6.15623     -4.61703        -0.001969     -0.004173      0.006423
     11.49663      6.20802     -4.60740        -0.002103     -0.008773      0.006642
     13.14665      6.09750     -2.11739         0.000457      0.006261     -0.006443
      6.89967      5.99393     -2.13665         0.001135      0.007541     -0.006377
     10.02316      6.04572     -2.12702         0.000438      0.007005     -0.006817
      8.71337      5.07737      4.62283         0.000846      0.007362     -0.006414
     11.83686      5.12916      4.63246         0.000862      0.006758     -0.006854
      5.58988      5.02559      4.61321        -0.000034      0.006377     -0.007158
      5.54639      7.75962     -2.61543         0.016702      0.017783     -0.006806
      8.66987      7.81140     -2.60580         0.003122      0.017493     -0.004457
     11.79336      7.86319     -2.59618         0.003971      0.016912      0.001003
     10.48357      6.89484      4.15368         0.005318      0.016767     -0.000512
     13.60706      6.94663      4.16330         0.005877      0.016747     -0.001637
      7.36008      6.84306      4.14405         0.006007      0.016788     -0.000542
      8.41664      3.42220      2.61161        -0.008019     -0.014729      0.001669
     11.54012      3.47399      2.62124         0.007412     -0.025098     -0.000025
      5.29315      3.37042      2.60198        -0.008843     -0.019710      0.000126
      3.47945      4.28698     -4.15750        -0.007161     -0.017973      0.001650
      6.60294      4.33876     -4.14787        -0.003695     -0.015965      0.001468
      9.72643      4.39055     -4.13824        -0.006461     -0.016650      0.000589
      5.89211      7.89986     -4.59189        -0.973822      0.268480     -0.080150
      8.99560      7.95131     -4.58232        -0.005533     -0.013966     -0.001844
     12.11909      8.00309     -4.57269        -0.005841     -0.008394      0.000744
     10.80929      7.03475      2.17716        -0.018929     -0.010483     -0.000908
     13.93278      7.08654      2.18679        -0.017464     -0.008556     -0.000646
      7.68580      6.98297      2.16753        -0.017460     -0.009113     -0.000783
      9.95117      4.30433      2.00177        -0.000560      0.005665     -0.009259
      3.70420      4.20076      1.98251         0.001344      0.019617     -0.010631
      6.82769      4.25254      1.99214         0.001839      0.011781     -0.009105
      5.01399      5.16910     -4.76734        -0.001849      0.025428     -0.007362
      8.13748      5.22089     -4.75772         0.001438      0.007760     -0.010215
     11.26097      5.27267     -4.74809         0.002253      0.013025     -0.008950
      8.09091      3.28229      4.58813         0.018334      0.009077     -0.000301
     11.21440      3.33408      4.59775         0.013915      0.008441     -0.002283
      4.96742      3.23051      4.57850         0.019363      0.011264      0.003683
      3.15373      4.14707     -2.18098         0.017974      0.010473      0.000160
      6.27722      4.19885     -2.17135         0.017679      0.009434     -0.000166
      9.40071      4.25064     -2.16173         0.018374      0.009575      0.001628
     13.38231      7.03285     -1.97671         0.000208     -0.010364      0.003485
      7.13534      6.92928     -1.99596         0.000278     -0.013629      0.016661
     10.25882      6.98106     -1.98633         0.000951     -0.011742      0.010020
      8.94903      6.01272      4.76352        -0.000176     -0.011773      0.007886
     12.07252      6.06450      4.77315        -0.000000     -0.011420      0.009739
      5.82554      5.96093      4.75389        -0.006429     -0.011399      0.008984
     11.97457      9.72716     -0.08179         0.005220      0.001905      0.005247
     15.09806      9.77895     -0.07216         0.004405      0.001107      0.003475
      8.85109      9.67538     -0.09141         0.004352      0.001878      0.000608
      3.43132      4.11036     -0.08469         0.005309      0.001307      0.005860
      6.55481      4.16214     -0.07506         0.004206      0.001303      0.003813
      9.67830      4.21393     -0.06544         0.004824      0.001353      0.002531
      1.98845      1.45466      0.07797         0.018282     -0.003442      0.026259
      5.11194      1.50644      0.08759        -0.004350     -0.001220     -0.000711
      8.23542      1.55823      0.09722        -0.004860     -0.001324     -0.006527
     10.53170      7.07146      0.08087        -0.004566     -0.001408     -0.004058
     13.65519      7.12325      0.09050        -0.004341     -0.001358     -0.002305
      7.40821      7.01968      0.07124        -0.005120     -0.002115     -0.005521
 -----------------------------------------------------------------------------------
    total drift:                               -0.000500     -0.000227      0.000837
```

## Frequencies at the wave vectors that the supercell holds, in THz

(0.000, 0.500, 0.500): 1.30 1.81 2.29 2.51 2.64 2.83 3.04 3.14 5.17 5.98 6.72 6.81 7.71 8.34 10.24 11.20 12.39 14.07 14.62 14.94 16.04 16.10 16.76 17.28 19.03 20.05 23.01 23.54 24.67 25.11 29.15 30.63 105.18 105.20 110.18 110.21

(−0.333, 0.500, 0.167): 1.62 1.79 1.96 2.21 2.55 3.04 3.68 4.48 5.53 6.73 7.02 7.39 8.98 9.54 11.36 11.77 12.26 12.70 13.93 14.36 14.39 14.63 15.53 16.89 17.51 18.55 25.44 26.08 26.75 27.13 29.06 30.25 104.69 104.89 110.60 110.66

(−0.333, 0.000, −0.333): 1.66 2.15 2.22 2.50 2.67 2.85 3.70 4.62 5.46 6.43 6.68 7.51 8.77 9.38 10.65 11.70 11.98 13.36 14.11 14.67 15.11 15.26 15.57 16.51 17.38 18.36 25.28 25.88 26.49 27.39 29.04 30.07 104.75 104.77 110.62 110.64

Further known sources of error: the PAW files or their frozen cores.
